# A search for the full decomposition for S1: Mg5Sb4S2O9

Its self-consistent runs, the preliminary ones and those for corrections included. Energies and band edges depend on the cutoff and k-points, and different programs and functionals share no zero
| Program | Functional | Cutoff (eV) | Cell | Å³/atom | k-points | Energy (eV) | Pressure (GPa) | Largest force (eV/Å) |
| --- | --- | --- | --- | --- | --- | --- | --- | --- |
| VASP | r2scan+rvv10 (spin) | 500 | Mg1O1 | 9.263 | 16 | −15.89598 |  | 0.0000 |
| VASP | r2scan+rvv10 | 600 | Mg1O1 | 9.173 | 16 | −15.89379 | 0.041 | 0.0000 |
| VASP | r2scan+rvv10 | 600 | Mg1O1 | 9.173 | 47 | −15.89402 | 0.042 | 0.0000 |
| VASP | r2scan+rvv10 (spin) | 500 | Sb8S12 | 25.811 | 8 | −302.90917 |  | 0.1090 |
| VASP | r2scan+rvv10 | 600 | Sb8S12 | 24.870 | 4 | −302.88710 | −0.017 | 0.0060 |
| VASP | r2scan+rvv10 | 600 | Sb8S12 | 24.870 | 15 | −302.95019 | 0.027 | 0.0529 |
| VASP | r2scan+rvv10 (spin) | 500 | Mg4Sb8O16 | 15.413 | 6 | −365.61494 |  | 0.0663 |
| VASP | r2scan+rvv10 | 600 | Mg4Sb8O16 | 15.085 | 5 | −365.66373 | −0.012 | 0.0119 |
| VASP | r2scan+rvv10 | 600 | Mg4Sb8O16 | 15.085 | 12 | −365.66683 | −0.024 | 0.0087 |
| VASP | r2scan+rvv10 (spin) | 500 | Mg1S1 | 17.665 | 10 | −15.25140 |  | 0.0000 |
| VASP | r2scan+rvv10 | 600 | Mg1S1 | 17.398 | 10 | −15.25398 | −0.009 | 0.0000 |
| VASP | r2scan+rvv10 | 600 | Mg1S1 | 17.398 | 29 | −15.26303 | −0.018 | 0.0000 |
| VASP | r2scan+rvv10 (spin) | 500 | Mg24Sb16 | 29.648 | 3 | −521.47043 |  | 0.0368 |
| VASP | r2scan+rvv10 | 600 | Mg24Sb16 | 29.096 | 3 | −521.56395 | 0.022 | 0.0066 |
| VASP | r2scan+rvv10 | 600 | Mg24Sb16 | 29.096 | 4 | −521.58453 | 0.047 | 0.0042 |
